# Phonons of CdBiOF3 in DFT: Cd5Bi6PbO18F6

Calculated with VASP (r²SCAN+rVV10) and phonopy.

## The displacements

| Run | Atom | Displacement (Å) | Energy above the undisplaced cell (meV) | Restoring force over displacement (eV/Å²) | Electronic steps |
| --- | --- | --- | --- | --- | --- |
| 1 | O 1 | −0.0100 −0.0126 −0.0119 | 4.16 | 11.112 | 10 |
| 2 | O 1 | −0.0109 0.0123 0.0114 | 3.93 | 10.607 | 10 |
| 3 | F 17 | −0.0100 −0.0126 −0.0119 | 3.14 | 6.605 | 10 |
| 4 | F 17 | −0.0109 0.0123 0.0114 | 3.15 | 6.304 | 10 |
| 5 | F 25 | −0.0100 −0.0126 −0.0119 | 2.40 | 2.842 | 10 |
| 6 | F 25 | −0.0109 0.0123 0.0114 | 2.72 | 4.219 | 10 |
| 7 | F 49 | −0.0100 −0.0126 −0.0119 | 3.07 | 5.097 | 10 |
| 8 | F 49 | −0.0109 0.0123 0.0114 | 2.43 | 2.804 | 10 |
| 9 | Cd 65 | −0.0100 −0.0126 −0.0119 | 3.87 | 10.318 | 10 |
| 10 | Cd 65 | −0.0109 0.0123 0.0114 | 3.20 | 7.033 | 10 |
| 11 | Bi 81 | −0.0100 −0.0126 −0.0119 | 4.13 | 11.901 | 10 |
| 12 | Bi 81 | −0.0109 0.0123 0.0114 | 4.36 | 13.397 | 10 |
| 13 | O 1 | 0.0100 0.0126 0.0119 | 4.08 | 11.149 | 10 |
| 14 | O 1 | 0.0109 −0.0123 −0.0114 | 4.04 | 10.270 | 10 |
| 15 | F 17 | 0.0100 0.0126 0.0119 | 3.37 | 6.980 | 10 |
| 16 | F 17 | 0.0109 −0.0123 −0.0114 | 3.14 | 6.210 | 10 |
| 17 | F 25 | 0.0100 0.0126 0.0119 | 2.51 | 2.763 | 10 |
| 18 | F 25 | 0.0109 −0.0123 −0.0114 | 2.74 | 4.138 | 10 |
| 19 | F 49 | 0.0100 0.0126 0.0119 | 2.73 | 4.938 | 10 |
| 20 | F 49 | 0.0109 −0.0123 −0.0114 | 2.50 | 2.860 | 10 |
| 21 | Cd 65 | 0.0100 0.0126 0.0119 | 4.00 | 10.106 | 10 |
| 22 | Cd 65 | 0.0109 −0.0123 −0.0114 | 3.45 | 7.290 | 10 |
| 23 | Bi 81 | 0.0100 0.0126 0.0119 | 4.48 | 12.196 | 10 |
| 24 | Bi 81 | 0.0109 −0.0123 −0.0114 | 4.68 | 12.867 | 10 |

## The run that the report quotes

```
DAV:   4    -0.168694449914E+04    0.23871E-02   -0.71061E-02  1800   0.150E+00    0.421E-01
DAV:   5    -0.168694441169E+04    0.87447E-04   -0.65355E-03  1608   0.372E-01    0.149E-01
DAV:   6    -0.168694455254E+04   -0.14085E-03   -0.12333E-03  1728   0.129E-01    0.478E-02
DAV:   7    -0.168694463965E+04   -0.87114E-04   -0.35734E-04  1704   0.686E-02    0.270E-02
DAV:   8    -0.168694464548E+04   -0.58268E-05   -0.22611E-05  1264   0.270E-02    0.140E-02
DAV:   9    -0.168694465058E+04   -0.50950E-05   -0.58441E-06   728   0.133E-02    0.207E-03
DAV:  10    -0.168694465030E+04    0.27237E-06   -0.33229E-06   632   0.967E-03
   1 F= -.16869447E+04 E0= -.16869447E+04  d E =-.878579E-55
```

```
  FREE ENERGIE OF THE ION-ELECTRON SYSTEM (eV)
  ---------------------------------------------------
  free  energy   TOTEN  =     -1686.94465030 eV

  energy  without entropy=    -1686.94465030  energy(sigma->0) =    -1686.94465030
 POSITION                                       TOTAL-FORCE (eV/Angst)
 -----------------------------------------------------------------------------------
     -0.86516     -0.91784     -0.58007         0.016955      0.006294      0.067844
     -0.86516     -4.58920     -0.58007        -0.000786      0.002275      0.011075
     -0.86516     -8.26056     -0.58007        -0.003510     -0.000967      0.005842
     -0.86516    -11.93192     -0.58007        -0.003355     -0.007350      0.002048
     -7.02968     -0.91784     -0.60202        -0.003567     -0.001123      0.005091
     -7.02968     -4.58920     -0.60202        -0.002851      0.001213      0.005124
     -1.23101     -0.91784      6.29119        -0.000013      0.004547      0.002596
     -1.23101     -4.58920      6.29119         0.000558     -0.005098      0.001810
     -5.66521     -2.75352      7.42939        -0.000842     -0.004507     -0.011152
     -5.66521     -6.42488      7.42939        -0.002214     -0.004393     -0.008907
     -5.66521      4.58920      7.42939         0.001067      0.007964     -0.007422
     -5.66521      0.91784      7.42939         0.000901      0.001863     -0.006709
      0.49931     -2.75352      7.45134         0.006467     -0.000907     -0.006786
      0.49931     -6.42488      7.45134         0.002571      0.001994     -0.004323
     -5.29936     -2.75352      0.55812         0.000429     -0.000539     -0.002882
     -5.29936     -6.42488      0.55812         0.002586      0.000088     -0.003350
     -2.76067     -2.75352      9.92437         0.017427      0.053623      0.029003
     -8.55934      0.91784      3.03115        -0.004745     -0.003773     -0.004760
     -8.55934     -2.75352      3.03115        -0.004120     -0.001713     -0.003133
     -2.76067      0.91784      9.92437        -0.000261      0.004513     -0.001344
     -2.39482    -10.09624      3.05310        -0.004551     -0.000458     -0.003928
     -2.39482      0.91784      3.05310        -0.002958     -0.000725     -0.006585
     -2.39482     -2.75352      3.05310        -0.003734     -0.001000     -0.005703
     -2.39482     -6.42488      3.05310        -0.005715     -0.000365     -0.003093
     -0.76909     -0.91784      9.19262        -0.004010      0.007423      0.009527
     -0.76909     -4.58920      9.19262         0.000814     -0.003328     -0.004622
     -6.56776     -0.91784      2.29940        -0.003075     -0.000596     -0.001846
     -6.56776     -4.58920      2.29940        -0.002751     -0.001209      0.001254
     -0.40324     -8.26056      2.32135        -0.006539     -0.000106     -0.003667
     -0.40324    -11.93192      2.32135        -0.005320     -0.003433     -0.004873
     -0.40324     -0.91784      2.32135        -0.003293      0.000956     -0.005441
     -0.40324     -4.58920      2.32135        -0.003887      0.002569     -0.003209
     -5.76129     -2.75352     -2.34330        -0.000093     -0.000882      0.004575
     -5.76129     -6.42488     -2.34330         0.002435     -0.000398      0.001193
      0.03738     -2.75352      4.54991         0.003372     -0.000167      0.001023
      0.03738     -6.42488      4.54991         0.001537      0.001664      0.003153
     -6.12714      4.58920      4.52796         0.008793      0.005231      0.008568
     -6.12714      0.91784      4.52796         0.003693      0.000062      0.002331
     -6.12714     -2.75352      4.52796         0.002296     -0.002262      0.001566
     -6.12714     -6.42488      4.52796        -0.003546     -0.003458      0.002726
      2.02897     -8.26056      3.81816         0.018451      0.008687      0.010825
     -3.76970     -4.58920     -3.07506        -0.000638     -0.005730      0.005227
     -3.76970     -8.26056     -3.07506         0.003861     -0.000133      0.002363
      2.02897     -4.58920      3.81816         0.005908      0.001221      0.003951
     -4.13555     -8.26056      3.79621         0.002173      0.003232      0.006201
     -4.13555      2.75352      3.79621         0.004761      0.000468      0.004077
     -4.13555     -0.91784      3.79621         0.004767      0.000314      0.002483
     -4.13555     -4.58920      3.79621         0.002200     -0.001648      0.003704
     -3.65201     -0.91784      7.98485         0.003076      0.001843     -0.000119
     -3.65201     -4.58920      7.98485         0.002498     -0.004481      0.003594
     -9.45068     -0.91784      1.09164         0.001666     -0.001290      0.004709
     -3.65201      2.75352      7.98485         0.005474      0.000083      0.010048
     -3.28616     -8.26056      1.11359         0.006308     -0.001128      0.009843
      2.51251     -4.58920      8.00681         0.008926     -0.003497      0.009112
     -3.28616     -0.91784      1.11359         0.010319      0.000085      0.009828
     -3.28616     -4.58920      1.11359         0.008341      0.000846      0.010956
     -2.87837     -2.75352     -1.13554        -0.003883      0.001683      0.002836
     -2.87837     -6.42488     -1.13554        -0.005682      0.000488     -0.008405
     -2.87837    -10.09624     -1.13554        -0.005064      0.000015     -0.009971
      2.92030     -6.42488      5.75767         0.003100     -0.001247     -0.011570
     -9.04289     -2.75352     -1.15749        -0.008407      0.003850     -0.009014
     -3.24422      0.91784      5.73572        -0.006022      0.001742     -0.009766
     -3.24422     -2.75352      5.73572        -0.009355     -0.000688     -0.012555
     -3.24422     -6.42488      5.73572        -0.009761     -0.001053     -0.010344
     -2.15950     -0.90520     11.05759        -0.094127     -0.098620     -0.162932
     -7.96815      2.75352      4.15252        -0.014968      0.020710     -0.009232
     -7.96815     -0.91784      4.15252        -0.008280      0.001561      0.001082
     -7.96815     -4.58920      4.15252        -0.012660      0.012837     -0.002856
     -1.80363     -8.26056      4.17447        -0.004261     -0.001478     -0.000058
     -7.60230     -4.58920     -2.71875        -0.007253      0.000259      0.001722
     -1.80363     -0.91784      4.17447        -0.008889     -0.000740      0.003966
     -1.80363     -4.58920      4.17447        -0.006578     -0.000969      0.002468
      1.43778    -10.09624      2.69679         0.032297      0.011659      0.009619
     -4.36089     -6.42488     -4.19642         0.011553      0.004880      0.004081
      1.43778     -2.75352      2.69679         0.008742      0.000197      0.001589
      1.43778     -6.42488      2.69679         0.010656     -0.012252      0.002428
      1.07192     -2.75352      9.56806         0.003568     -0.000636     -0.002247
     -4.72675      0.91784      2.67484         0.005997      0.001927     -0.000251
     -4.72675     -2.75352      2.67484         0.007894      0.002205     -0.001427
     -4.72675     -6.42488      2.67484         0.014714      0.000180     -0.010866
     -4.74780     -0.91784     -0.67893        -0.015777     -0.006427     -0.013242
     -4.74780     -4.58920     -0.67893        -0.013520      0.002624     -0.005299
     -4.74780     -8.26056     -0.67893        -0.018601     -0.000285      0.001873
      1.05087     -4.58920      6.21428        -0.024333      0.002962      0.002607
    -10.91232     -0.91784     -0.70088         0.017465     -0.010789      0.018123
     -5.11365      2.75352      6.19233        -0.017472     -0.005549     -0.002223
     -5.11365     -0.91784      6.19233        -0.011253      0.000461      0.006069
     -5.11365     -4.58920      6.19233        -0.007477      0.013849      0.010457
     -1.78258     -2.75352      7.52825         0.005153      0.005813      0.027306
     -1.78258     -6.42488      7.52825         0.019657      0.004762      0.002352
     -7.58125     -2.75352      0.63503         0.019908     -0.000043     -0.002463
     -1.78258      0.91784      7.52825         0.014299     -0.008385     -0.001116
     -1.41672    -10.09624      0.65698         0.017991      0.006670      0.002579
      4.38195     -6.42488      7.55020         0.013115      0.018065      0.024440
     -1.41672     -2.75352      0.65698         0.005515     -0.021405      0.002430
     -1.41672     -6.42488      0.65698         0.017744     -0.001221     -0.001603
 -----------------------------------------------------------------------------------
    total drift:                               -0.000028     -0.000495     -0.000383
```

## Frequencies at the wave vectors that the supercell holds, in THz

(0.000, 0.500, 0.500): 1.16 1.34 1.63 1.88 2.18 2.32 2.36 2.65 3.68 3.73 4.11 4.36 4.76 4.80 5.02 5.10 5.24 5.65 6.15 6.34 6.46 7.38 7.77 9.13 9.33 9.34 9.78 10.67 11.04 11.10 11.45 12.76 12.87 13.95 15.31 16.14

(−0.250, 0.000, 0.500): 1.30 1.42 1.85 2.28 2.67 2.91 3.10 3.11 3.61 3.78 3.93 4.25 4.60 4.70 4.83 4.88 5.62 5.81 6.29 6.55 7.13 7.49 7.72 8.11 8.28 8.59 9.31 9.76 11.09 11.71 11.77 12.03 13.23 14.25 14.83 15.17

(−0.250, 0.500, 0.000): 1.62 1.73 1.93 2.00 2.08 2.39 2.95 3.10 3.17 3.50 4.18 4.24 4.63 4.89 5.26 5.29 5.72 5.78 5.86 6.15 6.66 6.79 7.53 8.06 8.47 8.86 9.11 9.91 11.26 11.69 11.89 12.16 13.38 14.34 14.97 15.22

(0.500, 0.000, 0.000): 1.82 1.82 2.17 2.17 2.72 2.72 3.11 3.11 3.99 3.99 4.10 4.10 4.82 4.82 4.89 4.89 5.89 5.89 6.31 6.31 6.38 6.38 7.81 7.81 8.70 8.70 9.29 9.29 11.22 11.22 11.95 11.95 13.56 13.56 14.69 14.69

(0.500, 0.500, 0.500): 2.03 2.03 2.17 2.17 2.62 2.62 3.11 3.11 3.42 3.42 4.29 4.29 4.48 4.48 4.82 4.82 5.55 5.55 5.94 5.94 7.01 7.01 8.02 8.02 8.20 8.20 9.04 9.04 11.26 11.26 12.28 12.28 13.21 13.21 15.01 15.01

Further known sources of error: the phonons' missing dipole–dipole term.
